# A strain of the non-collinear order for F1-2: Ca2Mn2Al6Fe5HgO20

Its self-consistent runs, the preliminary ones and those for corrections included. Energies and band edges depend on the program, functional, cutoff and k-points. A gap that is reported also takes in k-points off these meshes
| Program | Functional | Cutoff (eV) | Cell | Å³/atom | k-points | Energy (eV) | Band edges on its mesh (eV) | Pressure (GPa) | Largest force (eV/Å) |
| --- | --- | --- | --- | --- | --- | --- | --- | --- | --- |
| Our DFT code | r2scan+rvv10 (spin) | 420 | Ca2Hg1Mn2Fe5Al6O20 | 11.485 | 26 | −62340.29383 |  | −0.997 | 0.8598 |
| Our DFT code | r2scan+rvv10 (spin) | 420 | Ca2Hg1Mn2Fe5Al6O20 | 11.485 | 26 | −62339.20880 |  | 0.157 | 0.0340 |
| Our DFT code | r2scan+rvv10 (spin) | 420 | Ca2Hg1Mn2Fe5Al6O20 | 11.485 | 26 | −62339.89203 |  | −0.734 | 0.5052 |
| Our DFT code | r2scan+rvv10 (spin) | 420 | Ca2Hg1Mn2Fe5Al6O20 | 11.485 | 26 | −62339.81601 |  | −0.665 | 0.5459 |
| Our DFT code | r2scan+rvv10 (spin) | 420 | Ca2Hg1Mn2Fe5Al6O20 | 11.485 | 26 | −62339.81909 |  | −0.598 | 0.5278 |
| Our DFT code | r2scan+rvv10 (spin) | 420 | Ca2Hg1Mn2Fe5Al6O20 | 11.485 | 26 | −62339.79303 |  | −0.650 | 0.7000 |
| Our DFT code | r2scan+rvv10 (spin) | 420 | Ca2Hg1Mn2Fe5Al6O20 | 11.485 | 26 | −62339.94766 |  | −0.797 | 0.5494 |
| Our DFT code | r2scan+rvv10 (spin) | 420 | Ca2Hg1Mn2Fe5Al6O20 | 11.485 | 26 | −62339.78599 |  | −0.611 | 0.6900 |
| Our DFT code | r2scan+rvv10 (spin) | 420 | Ca2Hg1Mn2Fe5Al6O20 | 11.485 | 26 | −62339.70455 |  | −0.520 | 0.5941 |
| Our DFT code | r2scan+rvv10 (spin) | 420 | Ca2Hg1Mn2Fe5Al6O20 | 11.485 | 26 | −62339.95832 |  | −0.818 | 0.5426 |
| Our DFT code | r2scan+rvv10 (spin) | 420 | Ca2Hg1Mn2Fe5Al6O20 | 11.485 | 26 | −62340.14948 |  | −0.807 | 0.8397 |
| Our DFT code | r2scan+rvv10 (spin) | 420 | Ca2Hg1Mn2Fe5Al6O20 | 11.485 | 26 | −62339.99913 | 9.3793 9.8223 | −0.853 | 0.5012 |
| Our DFT code | r2scan+rvv10 (non-collinear) | 420 | Ca2Hg1Mn2Fe5Al6O20 | 11.485 | 26 | −62339.87211 |  |  |  |
| Our DFT code | r2scan+rvv10 (non-collinear) | 420 | Ca2Hg1Mn2Fe5Al6O20 | 11.485 | 26 | −62340.13395 |  |  |  |
